# A search for the first reaction for S15: GeRh8Au3

Its self-consistent runs, the preliminary ones and those for corrections included. Energies and band edges depend on the program, functional, cutoff and k-points. VASP's pressures are less well converged than its energies
| Program | Functional | Cutoff (eV) | Cell | Å³/atom | k-points | Energy (eV) | Pressure (GPa) | Largest force (eV/Å) |
| --- | --- | --- | --- | --- | --- | --- | --- | --- |
| VASP | r2scan+rvv10 (spin) | 500 | Ge4Rh8 | 13.940 | 12 | −243.11786 |  | 0.0621 |
| VASP | r2scan+rvv10 | 600 | Ge4Rh8 | 13.788 | 16 | −243.17480 | 0.119 | 0.0138 |
| VASP | r2scan+rvv10 (spin) | 500 | Ge4Rh8 | 13.788 | 36 | −243.09389 |  | 0.0559 |
| VASP | r2scan+rvv10 | 500 | Ge4Rh8 | 13.788 | 36 | −243.09363 |  | 0.0565 |
| VASP | r2scan+rvv10 | 600 | Ge4Rh8 | 13.788 | 60 | −243.18850 | 0.081 | 0.0554 |
| VASP | r2scan+rvv10 (spin) | 500 | Ga2P6 | 17.612 | 8 | −75.95983 |  | 0.2779 |
| VASP | r2scan+rvv10 | 600 | Ga2P6 | 17.515 | 12 | −75.99691 | 0.046 | 0.0129 |
| VASP | r2scan+rvv10 | 600 | Ga2P6 | 17.515 | 58 | −76.08282 | 0.144 | 0.0574 |
| VASP | r2scan+rvv10 (spin) | 500 | Ga1P1 | 20.194 | 10 | −20.81963 |  | 0.0000 |
| VASP | r2scan+rvv10 | 600 | Ga1P1 | 20.194 | 8 | −20.72876 | −0.029 | 0.0000 |
| VASP | r2scan+rvv10 | 600 | Ga1P1 | 20.194 | 29 | −20.86275 | −0.456 | 0.0000 |
| VASP | r2scan+rvv10 (spin) | 500 | Ga2P2 | 20.225 | 10 | −41.63101 |  | 0.0260 |
| VASP | r2scan+rvv10 | 600 | Ga2P2 | 20.152 | 8 | −41.53986 | 0.024 | 0.0051 |
| VASP | r2scan+rvv10 | 600 | Ga2P2 | 20.152 | 30 | −41.68627 | −0.247 | 0.0084 |
| VASP | r2scan+rvv10 (spin) | 500 | Ga2P2 | 20.269 | 10 | −41.11311 |  | 0.0640 |
| VASP | r2scan+rvv10 | 600 | Ga2P2 | 20.173 | 10 | −41.11874 | −0.017 | 0.0066 |
| VASP | r2scan+rvv10 | 600 | Ga2P2 | 20.173 | 35 | −41.12579 | 0.034 | 0.0225 |
| VASP | r2scan+rvv10 (spin) | 500 | P1Rh2 | 13.909 | 10 | −57.19434 |  | 0.0000 |
| VASP | r2scan+rvv10 | 600 | P1Rh2 | 13.819 | 16 | −57.25868 | 0.063 | 0.0000 |
| VASP | r2scan+rvv10 (spin) | 500 | P1Rh2 | 13.819 | 29 | −57.22874 |  | 0.0000 |
| VASP | r2scan+rvv10 | 500 | P1Rh2 | 13.819 | 29 | −57.22874 |  | 0.0000 |
| VASP | r2scan+rvv10 | 600 | P1Rh2 | 13.819 | 104 | −57.26445 | 0.001 | 0.0000 |
| VASP | r2scan+rvv10 (spin) | 500 | Ga4Ge2Rh10 | 13.790 | 10 | −309.28069 |  | 0.1399 |
| VASP | r2scan+rvv10 | 600 | Ga4Ge2Rh10 | 13.667 | 15 | −309.42555 | 0.194 | 0.0053 |
| VASP | r2scan+rvv10 (spin) | 500 | Ga4Ge2Rh10 | 13.667 | 30 | −309.35608 |  | 0.0320 |
| VASP | r2scan+rvv10 | 500 | Ga4Ge2Rh10 | 13.667 | 30 | −309.35609 |  | 0.0330 |
| VASP | r2scan+rvv10 | 600 | Ga4Ge2Rh10 | 13.667 | 48 | −309.45394 | 0.023 | 0.0297 |
| VASP | r2scan+rvv10 (spin) | 500 | Ga1Rh1 | 13.451 | 19 | −35.39531 |  | 0.0000 |
| VASP | r2scan+rvv10 (spin) | 600 | Ga1Rh1 | 13.451 | 40 | −35.38878 | 0.023 | 0.0000 |
| VASP | r2scan+rvv10 (spin) | 600 | Ga1Rh1 | 13.451 | 40 | −35.38878 | 0.053 | 0.0000 |
| VASP | r2scan+rvv10 (spin) | 500 | Ga1Rh1 | 13.451 | 70 | −35.38524 |  | 0.0000 |
| VASP | r2scan+rvv10 | 500 | Ga1Rh1 | 13.451 | 70 | −35.38524 |  | 0.0000 |
| VASP | r2scan+rvv10 | 600 | Ga1Rh1 | 13.451 | 146 | −35.39243 | −0.291 | 0.0000 |
